# A comparison of methods: Cs5NaSb2O8

The nominal charges in Cs5NaSb2O8 are Cs +1, Na +1, Sb +5 and O -2.

VASP's OUTCAR for polymorph F1, relaxed in r2SCAN+D3(BJ)
  FREE ENERGIE OF THE ION-ELECTRON SYSTEM (eV)
  ---------------------------------------------------
  free  energy   TOTEN  =      -531.02325824 eV
  energy  without entropy=     -531.02325824  energy(sigma->0) =     -531.02325824
 Edisp (eV)   -2.73711
  in kB      -1.06578    -1.13554    -1.20765     0.03457     0.07001     0.04701
  external pressure =       -1.14 kB  Pullay stress =        0.00 kB
 VOLUME and BASIS-vectors are now :
 -----------------------------------------------------------------------------
  energy-cutoff  :      600.00
  volume of cell :      721.19
      direct lattice vectors                 reciprocal lattice vectors
     8.777872069  0.004526902  0.005326915     0.113921723  0.000564738  0.001338874
    -0.043611105  8.782816364  0.006172910    -0.000059760  0.113857190  0.001717339
    -0.109238463 -0.141152147  9.354389048    -0.000064834 -0.000075455  0.106899795
  length of vectors
     8.777874852  8.782926808  9.356091675     0.113930990  0.113870157  0.106899841

VASP's OUTCAR for polymorph F1, relaxed in r2SCAN+D4
  FREE ENERGIE OF THE ION-ELECTRON SYSTEM (eV)
  ---------------------------------------------------
  free  energy   TOTEN  =      -529.92794292 eV
  energy  without entropy=     -529.92794292  energy(sigma->0) =     -529.92794292
  Edisp (eV):   -1.62439
  in kB      -0.95365    -1.02719    -1.13580     0.02528     0.06156     0.05096
  external pressure =       -1.04 kB  Pullay stress =        0.00 kB
 VOLUME and BASIS-vectors are now :
 -----------------------------------------------------------------------------
  energy-cutoff  :      600.00
  volume of cell :      726.92
      direct lattice vectors                 reciprocal lattice vectors
     8.804174875  0.005436154  0.005787727     0.113581263  0.000551413  0.001330497
    -0.042845497  8.809129448  0.006745370    -0.000071213  0.113516942  0.001706832
    -0.109106153 -0.140993472  9.372557929    -0.000070087 -0.000082038  0.106692409
  length of vectors
     8.804178456  8.809236225  9.374253327     0.113590394  0.113529795  0.106692464

VASP's OUTCAR for polymorph F2-1, relaxed in r2SCAN+D3(BJ)
  FREE ENERGIE OF THE ION-ELECTRON SYSTEM (eV)
  ---------------------------------------------------
  free  energy   TOTEN  =     -1061.69830335 eV
  energy  without entropy=    -1061.69830335  energy(sigma->0) =    -1061.69830335
 Edisp (eV)   -5.38021
  in kB      -2.20812    -2.16840    -2.19249     0.02063     0.00230    -0.00299
  external pressure =       -2.19 kB  Pullay stress =        0.00 kB
 VOLUME and BASIS-vectors are now :
 -----------------------------------------------------------------------------
  energy-cutoff  :      600.00
  volume of cell :     1467.53
      direct lattice vectors                 reciprocal lattice vectors
    10.683956236 -0.001230395 -0.006833554     0.093625974  0.028081347  0.038232079
    -3.168609176 10.567333113 -0.002113978     0.000035501  0.094649595  0.038462335
    -3.725439595 -5.282694943 13.003297670     0.000049209  0.000030145  0.076929914
  length of vectors
    10.683958492 11.032162875 14.521415783     0.104957501  0.102166033  0.076929935

VASP's OUTCAR for polymorph F2-1, relaxed in r2SCAN+D4
  FREE ENERGIE OF THE ION-ELECTRON SYSTEM (eV)
  ---------------------------------------------------
  free  energy   TOTEN  =     -1059.54319443 eV
  energy  without entropy=    -1059.54319443  energy(sigma->0) =    -1059.54319443
  Edisp (eV):   -3.21452
  in kB      -0.95521    -1.13331    -1.09113    -0.08404     0.01576    -0.04872
  external pressure =       -1.06 kB  Pullay stress =        0.00 kB
 VOLUME and BASIS-vectors are now :
 -----------------------------------------------------------------------------
  energy-cutoff  :      600.00
  volume of cell :     1473.13
      direct lattice vectors                 reciprocal lattice vectors
    10.693868367 -0.004519868 -0.007695884     0.093550854  0.028058467  0.038162388
    -3.174804506 10.581060145  0.003074770     0.000067550  0.094517611  0.038353798
    -3.728311527 -5.281855634 13.022966491     0.000055268 -0.000005735  0.076800917
  length of vectors
    10.693872092 11.047091332 14.539462233     0.104858989  0.102002928  0.076800937

VASP's OUTCAR for polymorph F2-3, relaxed in r2SCAN+D3(BJ)
  FREE ENERGIE OF THE ION-ELECTRON SYSTEM (eV)
  ---------------------------------------------------
  free  energy   TOTEN  =     -1061.47925580 eV
  energy  without entropy=    -1061.47925580  energy(sigma->0) =    -1061.47925580
 Edisp (eV)   -5.38174
  in kB      -1.07044    -1.05543    -0.79852     0.03349     0.06967     0.03176
  external pressure =       -0.97 kB  Pullay stress =        0.00 kB
 VOLUME and BASIS-vectors are now :
 -----------------------------------------------------------------------------
  energy-cutoff  :      600.00
  volume of cell :     1467.18
      direct lattice vectors                 reciprocal lattice vectors
    10.798347599 -0.004857639 -0.006097283     0.092638301  0.026099063  0.035064214
    -2.936005664 10.414163560  0.005323561     0.000065174  0.096021551  0.038923829
    -3.449402325 -5.287054224 13.048458197     0.000043261 -0.000026980  0.076637911
  length of vectors
    10.798350413 10.820118310 14.495295102     0.102432978  0.103610844  0.076637928

VASP's OUTCAR for polymorph F2-3, relaxed in r2SCAN+D4
  FREE ENERGIE OF THE ION-ELECTRON SYSTEM (eV)
  ---------------------------------------------------
  free  energy   TOTEN  =     -1059.33298926 eV
  energy  without entropy=    -1059.33298926  energy(sigma->0) =    -1059.33298926
  Edisp (eV):   -3.20113
  in kB      -1.93818    -1.62863    -1.81006    -0.00957     0.00906    -0.08251
  external pressure =       -1.79 kB  Pullay stress =        0.00 kB
 VOLUME and BASIS-vectors are now :
 -----------------------------------------------------------------------------
  energy-cutoff  :      600.00
  volume of cell :     1479.67
      direct lattice vectors                 reciprocal lattice vectors
    10.831243132 -0.007922469 -0.008595238     0.092372327  0.026052115  0.034988119
    -2.947892051 10.443257124  0.006708350     0.000100842  0.095759101  0.038811444
    -3.461412809 -5.299557113 13.084539695     0.000060628 -0.000031981  0.076429159
  length of vectors
    10.831249440 10.851347009 14.535193953     0.102154431  0.103325426  0.076429190

VASP's OUTCAR for polymorph F2-3, relaxed in r2SCAN+rVV10
  FREE ENERGIE OF THE ION-ELECTRON SYSTEM (eV)
  ---------------------------------------------------
  free  energy   TOTEN  =     -1037.95907868 eV
  energy  without entropy=    -1037.95907868  energy(sigma->0) =    -1037.95907868
  in kB      -1.60334    -1.67392    -1.77085    -0.05139     0.00349    -0.06098
  external pressure =       -1.68 kB  Pullay stress =        0.00 kB
 VOLUME and BASIS-vectors are now :
 -----------------------------------------------------------------------------
  energy-cutoff  :      600.00
  volume of cell :     1454.79
      direct lattice vectors                 reciprocal lattice vectors
    10.763989714  0.019026839 -0.003556357     0.092867624  0.026217588  0.035144276
    -2.940339021 10.378554627  0.027362337    -0.000157070  0.096204420  0.039299722
    -3.419767727 -5.317546357 13.003509844     0.000025729 -0.000195266  0.076829230
  length of vectors
    10.764007117 10.787063475 14.458989551     0.102697992  0.103922005  0.076829483

VASP's OUTCAR for polymorph S99, relaxed in r2SCAN+D3(BJ)
  FREE ENERGIE OF THE ION-ELECTRON SYSTEM (eV)
  ---------------------------------------------------
  free  energy   TOTEN  =     -1061.35521297 eV
  energy  without entropy=    -1061.35521297  energy(sigma->0) =    -1061.35521297
 Edisp (eV)   -5.44052
  in kB      -1.42234    -1.43974    -1.46275    -0.00488     0.00686     0.01052
  external pressure =       -1.44 kB  Pullay stress =        0.00 kB
 VOLUME and BASIS-vectors are now :
 -----------------------------------------------------------------------------
  energy-cutoff  :      600.00
  volume of cell :     1459.37
      direct lattice vectors                 reciprocal lattice vectors
     8.875553323 -0.003156716  0.002759955     0.112669052  0.001312818  0.001435410
    -0.103387615  8.876219789 -0.002976644     0.000032131  0.112669511  0.025538635
    -0.187090322 -4.199143368 18.525713544    -0.000016780  0.000017908  0.053982917
  length of vectors
     8.875554313  8.876822383 18.996575221     0.112685843  0.115527666  0.053982923

VASP's OUTCAR for polymorph S99, relaxed in r2SCAN+D4
  FREE ENERGIE OF THE ION-ELECTRON SYSTEM (eV)
  ---------------------------------------------------
  free  energy   TOTEN  =     -1059.18540559 eV
  energy  without entropy=    -1059.18540559  energy(sigma->0) =    -1059.18540559
  Edisp (eV):   -3.23622
  in kB      -1.22959    -1.25876    -1.21091    -0.00926     0.00755     0.01514
  external pressure =       -1.23 kB  Pullay stress =        0.00 kB
 VOLUME and BASIS-vectors are now :
 -----------------------------------------------------------------------------
  energy-cutoff  :      600.00
  volume of cell :     1471.16
      direct lattice vectors                 reciprocal lattice vectors
     8.897144924 -0.003628431  0.004149303     0.112395484  0.001315597  0.001413790
    -0.104103163  8.898772057 -0.004578010     0.000033951  0.112388561  0.025479992
    -0.184442849 -4.213090946 18.583580581    -0.000025087  0.000027393  0.053816905
  length of vectors
     8.897146632  8.899382144 19.056065221     0.112412074  0.115240703  0.053816917

VASP's OUTCAR for Cs3SbO4, relaxed in r2SCAN+D3(BJ)
  FREE ENERGIE OF THE ION-ELECTRON SYSTEM (eV)
  ---------------------------------------------------
  free  energy   TOTEN  =      -576.8732937790 eV
  energy  without entropy=     -576.8732937790  energy(sigma->0) =     -576.87329378
 Edisp (eV)   -2.59351
  in kB      -1.29482    -1.03377    -1.20412     0.00000    -0.00000     0.00000
  external pressure =       -1.18 kB  Pullay stress =        0.00 kB
 VOLUME and BASIS-vectors are now :
 -----------------------------------------------------------------------------
  energy-cutoff  :      600.00
  volume of cell :      804.34
      direct lattice vectors                 reciprocal lattice vectors
     0.000000000  0.000000000 -6.816389492     0.000000000  0.000000000 -0.146705232
     0.000000000 -9.186049862  0.000000000     0.000000000 -0.108860720  0.000000000
   -12.845584747  0.000000000  0.000000000    -0.077847760  0.000000000  0.000000000
  length of vectors
     6.816389492  9.186049862 12.845584747     0.146705232  0.108860720  0.077847760

VASP's OUTCAR for Cs3SbO4, relaxed in r2SCAN+D4
  FREE ENERGIE OF THE ION-ELECTRON SYSTEM (eV)
  ---------------------------------------------------
  free  energy   TOTEN  =      -575.8939243656 eV
  energy  without entropy=     -575.8939243656  energy(sigma->0) =     -575.89392437
  Edisp (eV):   -1.60029
  in kB      -0.91042    -0.66869    -0.85638     0.00000     0.00000     0.00000
  external pressure =       -0.81 kB  Pullay stress =        0.00 kB
 VOLUME and BASIS-vectors are now :
 -----------------------------------------------------------------------------
  energy-cutoff  :      600.00
  volume of cell :      809.79
      direct lattice vectors                 reciprocal lattice vectors
     0.000000000  0.000000000 -6.829437807     0.000000000  0.000000000 -0.146424937
     0.000000000 -9.206981948  0.000000000     0.000000000 -0.108613225  0.000000000
   -12.878689478  0.000000000  0.000000000    -0.077647652  0.000000000  0.000000000
  length of vectors
     6.829437807  9.206981948 12.878689478     0.146424937  0.108613225  0.077647652

VASP's OUTCAR for Na3SbO4, relaxed in r2SCAN+D3(BJ)
  FREE ENERGIE OF THE ION-ELECTRON SYSTEM (eV)
  ---------------------------------------------------
  free  energy   TOTEN  =      -152.2603620041 eV
  energy  without entropy=     -152.2603620041  energy(sigma->0) =     -152.26036200
 Edisp (eV)   -1.89214
  in kB      -2.20074    -2.33067    -2.13804     0.00000     0.00000     0.02336
  external pressure =       -2.22 kB  Pullay stress =        0.00 kB
 VOLUME and BASIS-vectors are now :
 -----------------------------------------------------------------------------
  energy-cutoff  :      600.00
  volume of cell :      189.73
      direct lattice vectors                 reciprocal lattice vectors
    -1.798431384  0.000000000  5.092248871     0.000031729  0.000000000  0.196388097
     5.719299034  0.000000000 -0.000924036     0.174856579  0.000000000  0.061754162
     0.000000000  6.515055350  0.000000000     0.000000000  0.153490638  0.000000000
  length of vectors
     5.400495718  5.719299108  6.515055350     0.196388099  0.185441095  0.153490638

VASP's OUTCAR for Na3SbO4, relaxed in r2SCAN+D4
  FREE ENERGIE OF THE ION-ELECTRON SYSTEM (eV)
  ---------------------------------------------------
  free  energy   TOTEN  =      -151.2712099473 eV
  energy  without entropy=     -151.2712099473  energy(sigma->0) =     -151.27120995
  Edisp (eV):   -0.89066
  in kB      -1.63958    -1.60295    -1.58816     0.00000     0.00000    -0.06065
  external pressure =       -1.61 kB  Pullay stress =        0.00 kB
 VOLUME and BASIS-vectors are now :
 -----------------------------------------------------------------------------
  energy-cutoff  :      600.00
  volume of cell :      191.55
      direct lattice vectors                 reciprocal lattice vectors
    -1.804433894  0.000000000  5.104939844     0.000005180  0.000000000  0.195890525
     5.740582218  0.000000000 -0.000151797     0.174199987  0.000000000  0.061574156
     0.000000000  6.536275348  0.000000000     0.000000000  0.152992331  0.000000000
  length of vectors
     5.414461422  5.740582220  6.536275348     0.195890525  0.184762042  0.152992331
